# Thermoelectric transport: Sr5Ge2Cl2, polymorph S9

The nominal charges in Sr5Ge2Cl2 are Sr +2, Ge -4 and Cl -1.

Seebeck coefficient from the bands alone at 300 K, by net doping, for S9 with a gap of 0.88 eV, in μV/K (VASP, r²SCAN without spin–orbit coupling; BoltzTraP2; ± is the largest change with a tenth of the k-points left out)
| State | Carriers | 10¹⁸ per cm³ | 10¹⁹ | 10²⁰ | 10¹⁹, with the rate following the density of states |
| --- | --- | --- | --- | --- | --- |
| S9 | holes | +464 | +270 ± 1 | +116 | +204 |
| S9 | electrons | −326 | −147 ± 1 | −58 | −86 |

No power factor or zT
Neither is given for holes and electrons, since their scattering wasn't calculated.
